# A search for the first reaction for S1: Y2Ta2Po

Its self-consistent runs, the preliminary ones and those for corrections included. Energies and band edges depend on the cutoff and k-points, and different programs and functionals share no zero. More runs aren't shown, and the results use them
| Program | Functional | Cutoff (eV) | Cell | Å³/atom | k-points | Energy (eV) | Pressure (GPa) | Largest force (eV/Å) |
| --- | --- | --- | --- | --- | --- | --- | --- | --- |
| VASP | r2scan+rvv10 (spin) | 500 | Ta30 | 18.439 | 5 | −1521.45746 |  | 0.0846 |
| VASP | r2scan+rvv10 | 600 | Ta30 | 18.267 | 7 | −1521.84155 | −0.011 | 0.0128 |
| VASP | r2scan+rvv10 (spin) | 500 | Ta30 | 18.267 | 12 | −1521.55462 |  | 0.0530 |
| VASP | r2scan+rvv10 | 500 | Ta30 | 18.267 | 12 | −1521.55464 |  | 0.0527 |
| VASP | r2scan+rvv10 | 600 | Ta30 | 18.267 | 18 | −1521.74567 | −0.029 | 0.0365 |
| VASP | r2scan+rvv10 (spin) | 500 | In2P6 | 20.422 | 8 | −98.84855 |  | 0.1551 |
| VASP | r2scan+rvv10 | 600 | In2P6 | 20.115 | 12 | −98.85451 | 0.005 | 0.0146 |
| VASP | r2scan+rvv10 | 600 | In2P6 | 20.115 | 43 | −98.89200 | −0.142 | 0.0309 |
| VASP | r2scan+rvv10 (spin) | 500 | In1P1 | 25.702 | 10 | −31.77505 |  | 0.0000 |
| VASP | r2scan+rvv10 | 600 | In1P1 | 25.498 | 10 | −31.77584 | −0.015 | 0.0000 |
| VASP | r2scan+rvv10 | 600 | In1P1 | 25.498 | 20 | −31.80353 | −0.022 | 0.0000 |
| VASP | r2scan+rvv10 (spin) | 500 | In2P2 | 25.713 | 10 | −63.55590 |  | 0.0215 |
| VASP | r2scan+rvv10 | 600 | In2P2 | 25.526 | 8 | −63.48543 | −0.017 | 0.0019 |
| VASP | r2scan+rvv10 | 600 | In2P2 | 25.526 | 24 | −63.59063 | −0.103 | 0.0181 |
| VASP | r2scan+rvv10 (spin) | 500 | In1P1 | 20.687 | 10 | −31.31084 |  | 0.0000 |
| VASP | r2scan+rvv10 | 600 | In1P1 | 20.554 | 22 | −31.34427 | −0.018 | 0.0000 |
| VASP | r2scan+rvv10 | 600 | In1P1 | 20.554 | 104 | −31.33433 | −0.075 | 0.0000 |
